# A search for the first reaction for F1-1: LuTiFeIrPt

Its self-consistent runs, the preliminary ones and those for corrections included. Energies and band edges depend on the cutoff and k-points, and different programs and functionals share no zero
| Program | Functional | Cutoff (eV) | Cell | Å³/atom | k-points | Energy (eV) | Pressure (GPa) | Largest force (eV/Å) |
| --- | --- | --- | --- | --- | --- | --- | --- | --- |
| VASP | r2scan+rvv10 (spin) | 500 | Ir2Ti2 | 14.977 | 20 | −138.75789 |  | 0.2275 |
| VASP | r2scan+rvv10 | 600 | Ir2Ti2 | 14.725 | 30 | −138.84492 | −0.158 | 0.0067 |
| VASP | r2scan+rvv10 (spin) | 500 | Ir2Ti2 | 14.725 | 74 | −138.82071 |  | 0.0606 |
| VASP | r2scan+rvv10 | 500 | Ir2Ti2 | 14.725 | 74 | −138.82072 |  | 0.0633 |
| VASP | r2scan+rvv10 | 600 | Ir2Ti2 | 14.725 | 301 | −138.85961 | 0.026 | 0.0633 |
| VASP | r2scan+rvv10 (spin) | 500 | Lu4Pt4 | 20.455 | 12 | −364.42646 |  | 0.1320 |
| VASP | r2scan+rvv10 | 600 | Lu4Pt4 | 20.461 | 16 | −364.44683 | −0.040 | 0.0064 |
| VASP | r2scan+rvv10 (spin) | 500 | Lu4Pt4 | 20.461 | 36 | −364.39894 |  | 0.0574 |
| VASP | r2scan+rvv10 | 500 | Lu4Pt4 | 20.461 | 36 | −364.39892 |  | 0.0581 |
| VASP | r2scan+rvv10 | 600 | Lu4Pt4 | 20.461 | 63 | −364.41392 | 0.172 | 0.0624 |
| VASP | r2scan+rvv10 | 600 | Lu4Pt4 | 20.496 | 63 | −364.42928 | 0.058 | 0.0204 |
| VASP | r2scan+rvv10 (spin) | 500 | Fe7Ir1 | 12.226 | 8 | −159.59209 |  | 0.0000 |
| VASP | r2scan+rvv10 (spin) | 600 | Fe7Ir1 | 12.120 | 10 | −159.98912 | 0.179 | 0.0000 |
| VASP | r2scan+rvv10 | 500 | Fe7Ir1 | 12.120 | 20 | −149.78780 |  | 0.0000 |
| VASP | r2scan+rvv10 (spin) | 500 | Fe7Ir1 | 12.120 | 20 | −159.59935 |  | 0.0000 |
| VASP | r2scan+rvv10 (spin) | 500 | Fe7Ir1 | 12.120 | 20 | −159.59936 |  | 0.0000 |
| VASP | r2scan+rvv10 (spin) | 500 | Fe7Ir1 | 12.120 | 20 | −155.28538 |  | 0.0000 |
| VASP | r2scan+rvv10 (spin) | 500 | Fe7Ir1 | 12.120 | 100 | −156.98956 |  | 0.0000 |
| VASP | r2scan+rvv10 (spin) | 500 | Fe14Ir2 | 12.120 | 14 | −314.61374 |  | 0.4706 |
| VASP | r2scan+rvv10 (spin) | 500 | Fe7Ir1 | 12.120 | 22 | −159.59393 |  | 0.0000 |
| VASP | r2scan+rvv10 (spin) | 500 | Fe7Ir1 | 12.120 | 40 | −159.59936 |  | 0.0000 |
| VASP | r2scan+rvv10 (spin) | 500 | Fe14Ir2 | 12.120 | 24 | −314.89713 |  | 0.6892 |
| VASP | r2scan+rvv10 (spin) | 600 | Fe7Ir1 | 12.120 | 29 | −160.07534 | −0.450 | 0.0000 |
| VASP | r2scan+rvv10 (spin) | 500 | Ti3Ir5 | 14.645 | 14 | −314.82138 |  | 0.1147 |
| VASP | r2scan+rvv10 | 600 | Ti3Ir5 | 14.510 | 19 | −314.88158 | 0.010 | 0.0008 |
| VASP | r2scan+rvv10 (spin) | 500 | Ti3Ir5 | 14.510 | 45 | −314.81578 |  | 0.0258 |
| VASP | r2scan+rvv10 | 500 | Ti3Ir5 | 14.510 | 45 | −314.81579 |  | 0.0250 |
| VASP | r2scan+rvv10 | 600 | Ti3Ir5 | 14.510 | 74 | −314.89391 | −0.070 | 0.0311 |
| VASP | r2scan+rvv10 (spin) | 500 | Ti1N1 | 9.537 | 16 | −27.94868 |  | 0.0000 |
| VASP | r2scan+rvv10 | 600 | Ti1N1 | 9.415 | 47 | −27.94962 | 0.176 | 0.0000 |
| VASP | r2scan+rvv10 (spin) | 500 | Ti1N1 | 9.415 | 84 | −27.94027 |  | 0.0000 |
| VASP | r2scan+rvv10 | 500 | Ti1N1 | 9.415 | 84 | −27.94027 |  | 0.0000 |
| VASP | r2scan+rvv10 | 600 | Ti1N1 | 9.415 | 195 | −27.94823 | 0.200 | 0.0000 |
| VASP | r2scan+rvv10 (spin) | 500 | Fe5Ir1 | 12.398 | 24 | −129.19459 |  | 0.0410 |
| VASP | r2scan+rvv10 (spin) | 600 | Fe5Ir1 | 12.189 | 27 | −129.50607 | 0.003 | 0.0045 |
| VASP | r2scan+rvv10 | 500 | Fe5Ir1 | 12.189 | 70 | −122.03240 |  | 0.6148 |
| VASP | r2scan+rvv10 (spin) | 500 | Fe5Ir1 | 12.189 | 70 | −129.18215 |  | 0.0148 |
| VASP | r2scan+rvv10 (spin) | 500 | Fe5Ir1 | 12.189 | 70 | −129.18215 |  | 0.0129 |
| VASP | r2scan+rvv10 (spin) | 500 | Fe5Ir1 | 12.189 | 70 | −127.52899 |  | 0.4220 |
| VASP | r2scan+rvv10 (spin) | 500 | Fe5Ir1 | 12.189 | 70 | −127.76548 |  | 0.6681 |
| VASP | r2scan+rvv10 (spin) | 500 | Fe5Ir1 | 12.189 | 70 | −127.67464 |  | 0.6984 |
| VASP | r2scan+rvv10 (spin) | 500 | Fe5Ir1 | 12.189 | 70 | −127.46409 |  | 0.6371 |
| VASP | r2scan+rvv10 (spin) | 500 | Fe10Ir2 | 12.189 | 45 | −255.14798 |  | 0.3501 |
| VASP | r2scan+rvv10 (spin) | 500 | Fe5Ir1 | 12.189 | 70 | −127.17060 |  | 1.1219 |
| VASP | r2scan+rvv10 (spin) | 500 | Fe10Ir2 | 12.189 | 45 | −252.50312 |  | 0.4030 |
| VASP | r2scan+rvv10 (spin) | 500 | Fe10Ir2 | 12.189 | 50 | −256.44879 |  | 0.5723 |
| VASP | r2scan+rvv10 (spin) | 600 | Fe5Ir1 | 12.189 | 115 | −129.52113 | 0.359 | 0.0104 |
| VASP | r2scan+rvv10 (spin) | 500 | Ti6Ir10 | 14.600 | 10 | −629.55496 |  | 0.1746 |
| VASP | r2scan+rvv10 | 600 | Ti6Ir10 | 14.498 | 15 | −629.66096 | 0.024 | 0.0032 |
| VASP | r2scan+rvv10 (spin) | 500 | Ti6Ir10 | 14.498 | 30 | −629.58359 |  | 0.0523 |
| VASP | r2scan+rvv10 | 500 | Ti6Ir10 | 14.498 | 30 | −629.58360 |  | 0.0525 |
| VASP | r2scan+rvv10 | 600 | Ti6Ir10 | 14.498 | 46 | −629.73920 | −0.092 | 0.0419 |
| VASP | r2scan+rvv10 (spin) | 500 | Fe8Ir1 | 12.080 | 15 | −174.71665 |  | 0.1261 |
| VASP | r2scan+rvv10 (spin) | 600 | Fe8Ir1 | 11.923 | 15 | −175.27047 | −0.297 | 0.0024 |
| VASP | r2scan+rvv10 | 500 | Fe8Ir1 | 11.923 | 48 | −164.00947 |  | 0.7330 |
| VASP | r2scan+rvv10 (spin) | 500 | Fe8Ir1 | 11.923 | 48 | −174.72064 |  | 0.0376 |
| VASP | r2scan+rvv10 (spin) | 500 | Fe8Ir1 | 11.923 | 48 | −174.72064 |  | 0.0358 |
| VASP | r2scan+rvv10 (spin) | 500 | Fe8Ir1 | 11.923 | 48 | −172.25124 |  | 0.7956 |
| VASP | r2scan+rvv10 (spin) | 500 | Fe8Ir1 | 11.923 | 56 | −172.04344 |  | 0.9585 |
| VASP | r2scan+rvv10 (spin) | 500 | Fe16Ir2 | 11.923 | 34 | −338.72897 |  | 0.1576 |
| VASP | r2scan+rvv10 (spin) | 500 | Fe8Ir1 | 11.923 | 49 | −174.72358 |  | 0.0314 |
| VASP | r2scan+rvv10 (spin) | 500 | Fe16Ir2 | 11.923 | 34 | −345.05440 |  | 0.7947 |
| VASP | r2scan+rvv10 (spin) | 500 | Fe8Ir1 | 11.923 | 72 | −173.10401 |  | 0.5021 |
| VASP | r2scan+rvv10 (spin) | 500 | Fe16Ir2 | 11.923 | 34 | −345.11233 |  | 0.3203 |
| VASP | r2scan+rvv10 (spin) | 600 | Fe8Ir1 | 11.923 | 78 | −175.25888 | 1.517 | 0.0255 |
| VASP | r2scan+rvv10 (spin) | 500 | Fe4Ir1 | 12.434 | 15 | −113.93812 |  | 0.0295 |
| VASP | r2scan+rvv10 (spin) | 600 | Fe4Ir1 | 12.271 | 28 | −114.23890 | −0.033 | 0.0139 |
| VASP | r2scan+rvv10 | 500 | Fe4Ir1 | 12.271 | 56 | −108.16105 |  | 1.0014 |
| VASP | r2scan+rvv10 (spin) | 500 | Fe4Ir1 | 12.271 | 56 | −113.96531 |  | 0.0178 |
| VASP | r2scan+rvv10 (spin) | 500 | Fe4Ir1 | 12.271 | 56 | −113.96530 |  | 0.0168 |
| VASP | r2scan+rvv10 (spin) | 500 | Fe4Ir1 | 12.271 | 56 | −112.37704 |  | 0.6789 |
| VASP | r2scan+rvv10 (spin) | 500 | Fe4Ir1 | 12.271 | 104 | −112.54100 |  | 0.6452 |
| VASP | r2scan+rvv10 (spin) | 500 | Fe8Ir2 | 12.271 | 36 | −223.43140 |  | 0.1358 |
| VASP | r2scan+rvv10 (spin) | 500 | Fe4Ir1 | 12.271 | 60 | −113.97352 |  | 0.0179 |
| VASP | r2scan+rvv10 (spin) | 500 | Fe8Ir2 | 12.271 | 36 | −226.14898 |  | 0.6100 |
| VASP | r2scan+rvv10 (spin) | 500 | Fe8Ir2 | 12.271 | 98 | −225.72091 |  | 0.2631 |
| VASP | r2scan+rvv10 (spin) | 500 | Fe8Ir2 | 12.271 | 64 | −225.99519 |  | 0.8021 |
| VASP | r2scan+rvv10 (spin) | 600 | Fe4Ir1 | 12.271 | 143 | −114.23671 | 0.466 | 0.0227 |
